# A search for the first reaction for EuCl2: Sr6Eu3Mn2CoCl24

Its self-consistent runs, the preliminary ones and those for corrections included. Energies and band edges depend on the program, functional, cutoff and k-points. VASP's pressures are less well converged than its energies
| Program | Functional | Cutoff (eV) | Cell | Å³/atom | k-points | Energy (eV) | Pressure (GPa) | Largest force (eV/Å) |
| --- | --- | --- | --- | --- | --- | --- | --- | --- |
| VASP | r2scan+rvv10 (spin) | 500 | Cl10Eu4 | 25.469 | 6 | −250.91174 |  | 0.0687 |
| VASP | r2scan+rvv10 (spin) | 600 | Cl10Eu4 | 24.952 | 12 | −251.00102 | −0.020 | 0.0089 |
| VASP | r2scan+rvv10 (spin) | 500 | Cl10Eu4 | 24.952 | 17 | −250.91765 |  | 0.0137 |
| VASP | r2scan+rvv10 (spin) | 500 | Cl10Eu4 | 24.952 | 17 | −250.93567 |  | 0.0099 |
| VASP | r2scan+rvv10 (spin) | 500 | Cl10Eu4 | 24.952 | 17 | −250.92375 |  | 0.0104 |
| VASP | r2scan+rvv10 (spin) | 500 | Cl10Eu4 | 24.952 | 17 | −250.91380 |  | 0.0112 |
| VASP | r2scan+rvv10 (spin) | 600 | Cl10Eu4 | 24.952 | 50 | −251.00104 | 0.069 | 0.0091 |
| VASP | r2scan+rvv10 (spin) | 500 | Eu4Cl6 | 33.086 | 9 | −214.09429 |  | 0.1234 |
| VASP | r2scan+rvv10 (spin) | 600 | Eu4Cl6 | 30.685 | 12 | −214.29321 | −0.004 | 0.0098 |
| VASP | r2scan+rvv10 (spin) | 600 | Eu4Cl6 | 30.615 | 12 | −214.29330 | 0.026 | 0.0025 |
| VASP | r2scan+rvv10 (spin) | 500 | Eu4Cl6 | 30.615 | 20 | −214.01769 |  | 0.4966 |
| VASP | r2scan+rvv10 (spin) | 500 | Eu4Cl6 | 30.615 | 20 | −214.21891 |  | 0.0065 |
| VASP | r2scan+rvv10 (spin) | 500 | Eu4Cl6 | 30.615 | 20 | −213.71884 |  | 0.4443 |
| VASP | r2scan+rvv10 (spin) | 500 | Eu4Cl6 | 30.615 | 20 | −214.00548 |  | 0.5313 |
| VASP | r2scan+rvv10 (spin) | 500 | Eu8Cl12 | 30.615 | 12 | −428.43420 |  | 0.0213 |
| VASP | r2scan+rvv10 (spin) | 500 | Eu8Cl12 | 30.615 | 13 | −428.42562 |  | 0.0184 |
| VASP | r2scan+rvv10 (spin) | 500 | Eu4Cl6 | 30.615 | 25 | −214.21670 |  | 0.0038 |
| VASP | r2scan+rvv10 (spin) | 500 | Eu8Cl12 | 30.615 | 13 | −428.43712 |  | 0.0123 |
| VASP | r2scan+rvv10 (spin) | 500 | Eu4Cl6 | 30.615 | 25 | −214.21674 |  | 0.0037 |
| VASP | r2scan+rvv10 (spin) | 600 | Eu4Cl6 | 30.615 | 56 | −214.29554 | 0.068 | 0.0050 |
| VASP | r2scan+rvv10 (spin) | 500 | Cl1O2Eu2 | 18.997 | 12 | −111.46097 |  | 0.0278 |
| VASP | r2scan+rvv10 (spin) | 600 | Cl1O2Eu2 | 18.757 | 17 | −111.48585 | 0.003 | 0.0029 |
| VASP | r2scan+rvv10 (spin) | 500 | Cl1O2Eu2 | 18.757 | 28 | −111.44465 |  | 0.0174 |
| VASP | r2scan+rvv10 (spin) | 500 | Cl1O2Eu2 | 18.757 | 28 | −111.46540 |  | 0.0153 |
| VASP | r2scan+rvv10 (spin) | 500 | Cl2O4Eu4 | 18.757 | 36 | −222.88132 |  | 0.0331 |
| VASP | r2scan+rvv10 (spin) | 500 | Cl1O2Eu2 | 18.757 | 29 | −111.46484 |  | 0.0155 |
| VASP | r2scan+rvv10 (spin) | 500 | Cl2O4Eu4 | 18.757 | 16 | −222.91067 |  | 0.0329 |
| VASP | r2scan+rvv10 (spin) | 500 | Cl1O2Eu2 | 18.754 | 47 | −111.45547 |  | 0.1442 |
| VASP | r2scan+rvv10 (spin) | 500 | Cl1O2Eu2 | 18.757 | 24 | −111.46401 |  | 0.0151 |
| VASP | r2scan+rvv10 (spin) | 500 | Cl1O2Eu2 | 18.754 | 47 | −111.45512 |  | 0.1363 |
| VASP | r2scan+rvv10 (spin) | 500 | Cl1O2Eu2 | 18.754 | 47 | −111.43400 |  | 0.1427 |
| VASP | r2scan+rvv10 (spin) | 500 | Cl1O2Eu2 | 18.754 | 47 | −111.43665 |  | 0.1379 |
| VASP | r2scan+rvv10 (spin) | 600 | Cl1O2Eu2 | 18.757 | 69 | −111.48656 | −0.066 | 0.0030 |
| VASP | r2scan+rvv10 (spin) | 500 | Eu4Cl6O2 | 24.445 | 9 | −236.74416 |  | 0.0944 |
| VASP | r2scan+rvv10 (spin) | 600 | Eu4Cl6O2 | 23.754 | 13 | −236.82712 | 0.039 | 0.0082 |
| VASP | r2scan+rvv10 (spin) | 500 | Eu4Cl6O2 | 23.754 | 20 | −236.75007 |  | 0.0249 |
| VASP | r2scan+rvv10 (spin) | 500 | Eu4Cl6O2 | 23.754 | 20 | −236.76780 |  | 0.0408 |
| VASP | r2scan+rvv10 (spin) | 500 | Eu4Cl6O2 | 23.754 | 20 | −236.74221 |  | 0.1845 |
| VASP | r2scan+rvv10 (spin) | 500 | Eu4Cl6O2 | 23.754 | 20 | −236.72495 |  | 0.1735 |
| VASP | r2scan+rvv10 (spin) | 500 | Eu8Cl12O4 | 23.754 | 16 | −473.49321 |  | 0.0172 |
| VASP | r2scan+rvv10 (spin) | 500 | Eu4Cl6O2 | 23.754 | 20 | −236.77099 |  | 0.0080 |
| VASP | r2scan+rvv10 (spin) | 500 | Eu8Cl12O4 | 23.754 | 16 | −473.49147 |  | 0.0165 |
| VASP | r2scan+rvv10 (spin) | 500 | Eu4Cl6O2 | 23.754 | 20 | −236.77101 |  | 0.0081 |
| VASP | r2scan+rvv10 (spin) | 600 | Eu4Cl6O2 | 23.754 | 56 | −236.82733 | 0.083 | 0.0096 |
